# A shear to the peak of the stress for F3-1: Lu9Nb2Tl

Its self-consistent runs, the preliminary ones and those for corrections included. Energies and band edges depend on the cutoff and k-points, and different programs and functionals share no zero
| Program | Functional | Cutoff (eV) | Cell | Å³/atom | k-points | Energy (eV) | Pressure (GPa) | Largest force (eV/Å) |
| --- | --- | --- | --- | --- | --- | --- | --- | --- |
| Our DFT code | r2scan+rvv10 | 500 | Lu36Nb8Tl4 | 25.777 | 20 | −612991.71268 | −0.001 | 0.0022 |
| Our DFT code | r2scan+rvv10 | 500 | Lu36Nb8Tl4 | 25.777 | 35 | −612991.72547 | 0.004 | 0.0373 |
| Our DFT code | r2scan+rvv10 | 500 | Lu36Nb8Tl4 | 25.777 | 27 | −612991.74853 | 0.021 | 0.0007 |
| Our DFT code | r2scan+rvv10 | 500 | Lu36Nb8Tl4 | 26.034 | 27 | −612991.71922 | −0.515 | 0.0007 |
| Our DFT code | r2scan+rvv10 | 500 | Lu36Nb8Tl4 | 26.034 | 27 | −612991.69926 | −0.522 | 0.0010 |
| Our DFT code | r2scan+rvv10 | 500 | Lu36Nb8Tl4 | 26.034 | 27 | −612991.73424 | −0.514 | 0.0007 |
| Our DFT code | r2scan+rvv10 | 500 | Lu36Nb8Tl4 | 25.786 | 27 | −612991.75726 | 0.006 | 0.0008 |
| Our DFT code | r2scan+rvv10 | 500 | Lu36Nb8Tl4 | 25.789 | 27 | −612991.75727 | −0.001 | 0.0014 |
| Our DFT code | r2scan+rvv10 | 500 | Lu36Nb8Tl4 | 25.818 | 27 | −612991.41333 | −0.019 | 0.0005 |
| Our DFT code | r2scan+rvv10 | 500 | Lu36Nb8Tl4 | 25.785 | 27 | −612991.47179 | 0.050 | 0.0008 |
| Our DFT code | r2scan+rvv10 | 500 | Lu36Nb8Tl4 | 25.808 | 27 | −612991.47194 | 0.002 | 0.0010 |
| Our DFT code | r2scan+rvv10 | 500 | Lu36Nb8Tl4 | 25.832 | 27 | −612990.44917 | 0.095 | 0.0005 |
| Our DFT code | r2scan+rvv10 | 500 | Lu36Nb8Tl4 | 25.877 | 27 | −612990.45997 | −0.002 | 0.0023 |
| Our DFT code | r2scan+rvv10 | 500 | Lu36Nb8Tl4 | 25.942 | 27 | −612988.77514 | 0.145 | 0.0070 |
| Our DFT code | r2scan+rvv10 | 500 | Lu36Nb8Tl4 | 26.004 | 27 | −612988.78579 | −0.005 | 0.0013 |
| Our DFT code | r2scan+rvv10 | 500 | Lu36Nb8Tl4 | 26.003 | 27 | −612988.79075 | −0.002 | 0.0034 |
| Our DFT code | r2scan+rvv10 | 500 | Lu36Nb8Tl4 | 26.119 | 27 | −612986.57377 | 0.124 | 0.0065 |
| Our DFT code | r2scan+rvv10 | 500 | Lu36Nb8Tl4 | 26.173 | 27 | −612986.59078 | 0.001 | 0.0080 |
| Our DFT code | r2scan+rvv10 | 500 | Lu36Nb8Tl4 | 26.328 | 27 | −612987.91054 | −0.636 | 0.0082 |
| Our DFT code | r2scan+rvv10 | 500 | Lu36Nb8Tl4 | 26.125 | 27 | −612988.23850 | −0.189 | 0.0058 |
| Our DFT code | r2scan+rvv10 | 500 | Lu36Nb8Tl4 | 26.036 | 27 | −612988.24738 | 0.017 | 0.0051 |
| Our DFT code | r2scan+rvv10 | 500 | Lu36Nb8Tl4 | 26.090 | 27 | −612987.74714 | −0.013 | 0.0083 |
| Our DFT code | r2scan+rvv10 | 500 | Lu36Nb8Tl4 | 26.252 | 27 | −612988.91827 | −0.626 | 0.0072 |
| Our DFT code | r2scan+rvv10 | 500 | Lu36Nb8Tl4 | 26.027 | 27 | −612989.20895 | −0.134 | 0.0086 |
| Our DFT code | r2scan+rvv10 | 500 | Lu36Nb8Tl4 | 25.972 | 27 | −612989.23441 | −0.006 | 0.0026 |
| Our DFT code | r2scan+rvv10 | 500 | Lu36Nb8Tl4 | 26.131 | 27 | −612987.18135 | −0.013 | 0.0047 |
| Our DFT code | r2scan+rvv10 | 500 | Lu36Nb8Tl4 | 26.213 | 27 | −612989.37714 | −0.606 | 0.0084 |
| Our DFT code | r2scan+rvv10 | 500 | Lu36Nb8Tl4 | 25.977 | 27 | −612989.64454 | −0.095 | 0.0081 |
| Our DFT code | r2scan+rvv10 | 500 | Lu36Nb8Tl4 | 25.944 | 27 | −612989.67705 | −0.020 | 0.0030 |
| Our DFT code | r2scan+rvv10 | 500 | Lu36Nb8Tl4 | 25.935 | 27 | −612989.67999 | 0.004 | 0.0074 |
